# A search for the voltage window for F1-1: Y3Ga5B8O24

Its self-consistent runs, the preliminary ones and those for corrections included. Energies and band edges depend on the cutoff and k-points, and different programs and functionals share no zero
| Program | Functional | Cutoff (eV) | Cell | Å³/atom | k-points | Energy (eV) | Pressure (GPa) | Largest force (eV/Å) |
| --- | --- | --- | --- | --- | --- | --- | --- | --- |
| VASP | r2scan+rvv10 (spin) | 500 | Ga2B2O6 | 8.589 | 13 | −95.07110 |  | 0.0368 |
| VASP | r2scan+rvv10 | 600 | Ga2B2O6 | 8.534 | 10 | −95.09014 | 0.022 | 0.0010 |
| VASP | r2scan+rvv10 | 600 | Ga2B2O6 | 8.534 | 32 | −95.09107 | 0.050 | 0.0010 |
| VASP | r2scan+rvv10 (spin) | 500 | Y6B6O18 | 10.917 | 8 | −370.59619 |  | 0.0917 |
| VASP | r2scan+rvv10 | 600 | Y6B6O18 | 10.835 | 7 | −370.61299 | 0.035 | 0.0060 |
| VASP | r2scan+rvv10 | 600 | Y6B6O18 | 10.835 | 18 | −370.61460 | 0.039 | 0.0055 |
| VASP | r2scan+rvv10 (spin) | 500 | Li6B14O24 | 9.318 | 7 | −380.03826 |  | 0.1083 |
| VASP | r2scan+rvv10 | 600 | Li6B14O24 | 9.210 | 7 | −380.11208 | 0.017 | 0.0164 |
| VASP | r2scan+rvv10 | 600 | Li6B14O24 | 9.210 | 31 | −380.11199 | −0.099 | 0.0220 |
| VASP | r2scan+rvv10 (spin) | 500 | Li2Ga2B2O6 | 11.673 | 22 | −107.09507 |  | 0.2252 |
| VASP | r2scan+rvv10 | 600 | Li2Ga2B2O6 | 11.472 | 13 | −107.13984 | −0.024 | 0.0132 |
| VASP | r2scan+rvv10 | 600 | Li2Ga2B2O6 | 11.472 | 74 | −107.13976 | −0.101 | 0.0160 |
| VASP | r2scan+rvv10 (spin) | 500 | Li8B16O28 | 8.975 | 5 | −446.59142 |  | 0.1091 |
| VASP | r2scan+rvv10 | 600 | Li8B16O28 | 8.706 | 4 | −446.70703 | −0.058 | 0.0292 |
| VASP | r2scan+rvv10 | 600 | Li8B16O28 | 8.706 | 12 | −446.71076 | −0.174 | 0.0294 |
| VASP | r2scan+rvv10 (spin) | 500 | B8O18Y4 | 9.189 | 10 | −337.01943 |  | 0.1149 |
| VASP | r2scan+rvv10 | 600 | B8O18Y4 | 9.106 | 7 | −337.04549 | 0.024 | 0.0373 |
| VASP | r2scan+rvv10 | 600 | B8O18Y4 | 9.106 | 42 | −337.04622 | 0.029 | 0.0372 |
